# A search for the first decomposition for S1: Ba5Eu2Se4O16

Its self-consistent runs, the preliminary ones and those for corrections included. Energies and band edges depend on the program, functional, cutoff and k-points. VASP's pressures are less well converged than its energies
| Program | Functional | Cutoff (eV) | Cell | Å³/atom | k-points | Energy (eV) | Pressure (GPa) | Largest force (eV/Å) |
| --- | --- | --- | --- | --- | --- | --- | --- | --- |
| VASP | r2scan+rvv10 (spin) | 500 | Ba2Eu4O8 | 16.607 | 11 | −300.25066 |  | 0.0608 |
| VASP | r2scan+rvv10 (spin) | 600 | Ba2Eu4O8 | 16.447 | 14 | −300.28848 | 0.026 | 0.0097 |
| VASP | r2scan+rvv10 (spin) | 500 | Ba2Eu4O8 | 16.447 | 23 | −300.20024 |  | 0.0220 |
| VASP | r2scan+rvv10 (spin) | 500 | Ba2Eu4O8 | 16.447 | 23 | −300.26245 |  | 0.0111 |
| VASP | r2scan+rvv10 (spin) | 500 | Ba2Eu4O8 | 16.447 | 23 | −300.26188 |  | 0.0174 |
| VASP | r2scan+rvv10 (spin) | 500 | Ba4Eu8O16 | 16.447 | 21 | −600.43251 |  | 0.0296 |
| VASP | r2scan+rvv10 (spin) | 500 | Ba2Eu4O8 | 16.447 | 28 | −300.26247 |  | 0.0108 |
| VASP | r2scan+rvv10 (spin) | 600 | Ba2Eu4O8 | 16.447 | 50 | −300.28732 | 0.038 | 0.0187 |
| VASP | r2scan+rvv10 (spin) | 500 | Ba2Se2O6 | 17.486 | 12 | −138.80840 |  | 0.0664 |
| VASP | r2scan+rvv10 | 600 | Ba2Se2O6 | 17.115 | 11 | −138.82769 | 0.032 | 0.0085 |
| VASP | r2scan+rvv10 | 600 | Ba2Se2O6 | 17.115 | 42 | −138.82789 | 0.005 | 0.0079 |
| VASP | r2scan+rvv10 (spin) | 500 | Ba1Se1 | 36.534 | 8 | −46.29501 |  | 0.0000 |
| VASP | r2scan+rvv10 | 600 | Ba1Se1 | 36.180 | 8 | −46.29848 | −0.009 | 0.0000 |
| VASP | r2scan+rvv10 | 600 | Ba1Se1 | 36.180 | 20 | −46.30319 | −0.024 | 0.0000 |
| VASP | r2scan+rvv10 (spin) | 500 | Eu16O24 | 16.040 | 3 | −890.37423 |  | 0.0355 |
| VASP | r2scan+rvv10 (spin) | 600 | Eu16O24 | 15.909 | 4 | −890.46411 | 0.055 | 0.0063 |
| VASP | r2scan+rvv10 (spin) | 500 | Eu16O24 | 15.909 | 4 | −890.25140 |  | 0.0352 |
| VASP | r2scan+rvv10 (spin) | 500 | Eu16O24 | 15.909 | 4 | −890.38738 |  | 0.0070 |
| VASP | r2scan+rvv10 (spin) | 500 | Eu16O24 | 15.909 | 8 | −890.13632 |  | 0.0267 |
| VASP | r2scan+rvv10 (spin) | 600 | Eu16O24 | 15.909 | 11 | −890.46225 | 0.140 | 0.0058 |
| VASP | r2scan+rvv10 (spin) | 500 | O9Eu4Ba3 | 17.942 | 5 | −338.21650 |  | 0.3446 |
| VASP | r2scan+rvv10 (spin) | 600 | O9Eu4Ba3 | 17.749 | 8 | −338.27899 | 0.098 | 0.0185 |
| VASP | r2scan+rvv10 (spin) | 500 | O9Eu4Ba3 | 17.749 | 9 | −338.04309 |  | 0.1907 |
| VASP | r2scan+rvv10 (spin) | 500 | O9Eu4Ba3 | 17.749 | 9 | −338.25531 |  | 0.0157 |
| VASP | r2scan+rvv10 (spin) | 500 | O9Eu4Ba3 | 17.749 | 9 | −337.88988 |  | 0.4665 |
| VASP | r2scan+rvv10 (spin) | 500 | O9Eu4Ba3 | 17.749 | 9 | −337.98345 |  | 0.0850 |
| VASP | r2scan+rvv10 (spin) | 500 | O9Eu4Ba3 | 17.749 | 9 | −338.11721 |  | 0.0784 |
| VASP | r2scan+rvv10 (spin) | 500 | O9Eu4Ba3 | 17.749 | 9 | −338.05268 |  | 0.1363 |
| VASP | r2scan+rvv10 (spin) | 500 | O18Eu8Ba6 | 17.749 | 34 | −676.90246 |  | 0.3744 |
| VASP | r2scan+rvv10 (spin) | 500 | O9Eu4Ba3 | 17.749 | 24 | −338.25588 |  | 0.0161 |
| VASP | r2scan+rvv10 (spin) | 500 | O18Eu8Ba6 | 17.749 | 9 | −676.41953 |  | 0.0892 |
| VASP | r2scan+rvv10 (spin) | 500 | O9Eu4Ba3 | 17.749 | 18 | −338.25523 |  | 0.0160 |
| VASP | r2scan+rvv10 (spin) | 500 | O9Eu4Ba3 | 17.746 | 20 | −338.48331 |  | 0.3046 |
| VASP | r2scan+rvv10 (spin) | 500 | O9Eu4Ba3 | 17.749 | 8 | −338.25630 |  | 0.0156 |
| VASP | r2scan+rvv10 (spin) | 500 | O9Eu4Ba3 | 17.746 | 20 | −338.45542 |  | 0.3240 |
| VASP | r2scan+rvv10 (spin) | 500 | O9Eu4Ba3 | 17.746 | 20 | −338.41449 |  | 0.3391 |
| VASP | r2scan+rvv10 (spin) | 500 | O9Eu4Ba3 | 17.746 | 20 | −338.39323 |  | 0.3981 |

Further known sources of error: forms, sites, paths or phases that the search missed.
